# Thermal conductivity of the lattice: ScTl8FeBr12Cl2, polymorph S1031

The nominal charges in ScTl8FeBr12Cl2 are Sc +3, Tl +1, Fe +3, Br -1 and Cl -1.

Thermal conductivity of the lattice of polymorph S1031, from three-phonon and isotope scattering in the learned potential (phono3py, relaxation times, with the terms between branches)
| T (K) | Mean over directions (W/(m K)) | Share from coherence between branches |
| --- | --- | --- |
| 100 | 0.335 | 30% |
| 200 | 0.246 | 51% |
| 300 | 0.217 | 63% |
| 600 | 0.191 | 78% |
| 900 | 0.183 | 85% |

At 300 K, in W/(m K)
| Mean | Error bar | Along a | Along b | Along c | Mean with 30 nm grains |
| --- | --- | --- | --- | --- | --- |
| 0.22 | ±0.03 | 0.223 | 0.219 | 0.218 | 0.203 |

Sources of the error bar of S1031, added in quadrature
| Source | Arithmetic | Change (W/(m K)) |
| --- | --- | --- |
| Mesh, carried on to an endless one | (0.217 − 0.207)/(∛(252/100) − 1) | 0.028 |
| Range of the constants | 0.223 − 0.207 | 0.016 |

Diffusivity κ/C and effusivity √(κC) of S1031, from the mean conductivity and the harmonic heat capacity
| T (K) | κ (W/(m K)) | C (MJ/(m³ K)) | Diffusivity (mm²/s) | Effusivity (W √s/(m² K)) |
| --- | --- | --- | --- | --- |
| 100 | 0.335 | 1.17 | 0.288 | 630 |
| 300 | 0.217 | 1.34 | 0.162 | 540 |
| 600 | 0.191 | 1.36 | 0.140 | 510 |

The modes of S1031 at 300 K, with medians weighted by the heat carried as particles
| Median frequency (THz) | Speed (km/s) | Lifetime (ps) | Mean free path (nm) |
| --- | --- | --- | --- |
| 0.4 | 0.99 | 4.3 | 4.5 |

Anharmonicity of S1031
| T (K) | Width ÷ frequency, capped at 100%, mean by heat capacity | Heat capacity in overdamped modes | Anharmonic share of the rms force |
| --- | --- | --- | --- |
| 100 | 3.2% | 0.0% | 22% |
| 300 | 9.4% | 0.0% | 38% |
| 600 | 18.7% | 0.0% | 54% |

Limits and warnings
The bar is the mean's alone, and covers the mesh and the range of the third-order constants, but those constants weren't tested against DFT for S1031. It doesn't cover the harmonic supercell's size, four-phonon scattering, the shift of frequencies with temperature or defects, which may matter more.
The formula for the coherence counts beating within one layer, chain or molecular unit as flow, even where no force joins that unit to the next. So it can overstate the conductivity across weak bonds, and with it the mean, which the bar doesn't cover.
The terms between branches here have Lorentzian lines, which overstate the pairs of modes that lie far apart in frequency, and the bar doesn't cover that either. The mesh misses the longest sound waves, so the particle part is probably too low, most of all when cold.
In S1031 the modes' widths at 300 K average 9% of their frequencies, counting none as over 100%, and modes wider than their frequency hold 0.0% of the heat capacity. The theory takes the widths to be small, so the value is far rougher than its bar.
With the force constants interpolated between the supercell's own wave vectors, S1031 has imaginary modes down to 0.10i THz, which are left out of any sum that meets them. At q = (−1/11, −1/11, −1/11) in the conventional cell's reciprocal axes, interpolation gives 0.10i THz, and a supercell that holds that wave vector gives 0.18 THz. So that mode is an artefact of the interpolation.
The potential has no spins, so magnetic order, its heat capacity and its coupling to the lattice are left out.
In S1031 54% of the rms force at 600 K isn't harmonic, so its values at that temperature and above are rough.
For Tl in S1031 47% of the rms force isn't harmonic at 300 K, so that element's motion is rough from there.
No separate long-range electric term is added to the phonons, so the splitting of longitudinal from transverse optical modes is missing at Γ and rough near it.
The values are for a perfect crystal, and assume that the phase survives at each temperature.

Wall time and hardware
The test of anharmonicity, the third-order constants and phono3py's three runs, in the learned potential, for S1031 (24 atoms in the cell): 638 s on one H100 and 20 CPU cores, both shared with up to five other calculations.


The mesh misses the longest sound waves, which its part of the bar doesn't cover. In other structures that left the conductivity
  too low as a rule, most of all when cold. The Lorentzian lines also overstate the terms between branches, by up to 4% of the
  mean at 300 K in a rough test with damped oscillators, and by more when hot.



Further known sources of error: the Lorentzian lines, which overstate the terms between branches.